# A search for the voltage window for F1-1: Cd5Bi6PbO18F6

Its self-consistent runs, the preliminary ones and those for corrections included. Energies and band edges depend on the cutoff and k-points, and different programs and functionals share no zero
| Program | Functional | Cutoff (eV) | Cell | Å³/atom | k-points | Energy (eV) | Pressure (GPa) | Largest force (eV/Å) |
| --- | --- | --- | --- | --- | --- | --- | --- | --- |
| VASP | r2scan+rvv10 (spin) | 500 | O8 | 12.975 | 12 | −45.84282 |  | 0.6843 |
| VASP | r2scan+rvv10 (spin) | 600 | O8 | 16.455 | 12 | −46.56322 | 0.073 | 0.0369 |
| VASP | r2scan+rvv10 (spin) | 600 | O8 | 16.382 | 9 | −46.56355 | 0.006 | 0.0039 |
| VASP | r2scan+rvv10 | 500 | O8 | 16.382 | 9 | −40.87446 |  | 0.2180 |
| VASP | r2scan+rvv10 (spin) | 500 | O8 | 16.382 | 9 | −46.54379 |  | 0.1064 |
| VASP | r2scan+rvv10 (spin) | 500 | O8 | 16.382 | 9 | −46.54180 |  | 0.0977 |
| VASP | r2scan+rvv10 (spin) | 500 | O16 | 16.382 | 9 | −93.07049 |  | 0.0945 |
| VASP | r2scan+rvv10 (spin) | 500 | O16 | 16.382 | 10 | −93.08611 |  | 0.0902 |
| VASP | r2scan+rvv10 (spin) | 600 | O8 | 16.382 | 26 | −46.56329 | −0.103 | 0.0045 |
| VASP | r2scan+rvv10 (spin) | 500 | O8 | 12.975 | 24 | −45.84319 |  | 0.6848 |
| VASP | r2scan+rvv10 (spin) | 500 | O8 | 12.975 | 24 | −46.15198 |  | 0.6853 |
| VASP | r2scan+rvv10 (spin) | 500 | O16 | 12.975 | 22 | −92.15458 |  | 0.7489 |
| VASP | r2scan+rvv10 (spin) | 500 | Cd1F2 | 12.960 | 10 | −32.92834 |  | 0.0000 |
| VASP | r2scan+rvv10 | 600 | Cd1F2 | 12.898 | 8 | −32.92196 | −0.013 | 0.0000 |
| VASP | r2scan+rvv10 | 600 | Cd1F2 | 12.898 | 29 | −32.92253 | −0.048 | 0.0000 |
| VASP | r2scan+rvv10 (spin) | 500 | Cd8Bi4O18 | 13.874 | 7 | −528.67373 |  | 0.1068 |
| VASP | r2scan+rvv10 | 600 | Cd8Bi4O18 | 13.716 | 7 | −528.70293 | 0.042 | 0.0163 |
| VASP | r2scan+rvv10 (spin) | 500 | Cd8Bi4O18 | 13.716 | 10 | −528.70824 |  | 0.0151 |
| VASP | r2scan+rvv10 | 500 | Cd8Bi4O18 | 13.716 | 10 | −528.70824 |  | 0.0203 |
| VASP | r2scan+rvv10 | 600 | Cd8Bi4O18 | 13.716 | 19 | −528.70609 | −0.034 | 0.0227 |
| VASP | r2scan+rvv10 (spin) | 500 | Bi2O2F2 | 14.461 | 12 | −144.91643 |  | 0.0458 |
| VASP | r2scan+rvv10 | 600 | Bi2O2F2 | 14.320 | 9 | −144.91091 | −0.011 | 0.0057 |
| VASP | r2scan+rvv10 | 600 | Bi2O2F2 | 14.320 | 32 | −144.91186 | −0.003 | 0.0089 |
| VASP | r2scan+rvv10 (spin) | 500 | Cd4Pb2O8 | 13.456 | 12 | −253.37086 |  | 0.0620 |
| VASP | r2scan+rvv10 | 600 | Cd4Pb2O8 | 13.269 | 12 | −253.37929 | −0.004 | 0.0050 |
| VASP | r2scan+rvv10 | 600 | Cd4Pb2O8 | 13.269 | 38 | −253.39250 | 0.039 | 0.0064 |
| VASP | r2scan+rvv10 | 600 | Cd4Pb2O8 | 13.269 | 32 | −253.39234 | 0.037 | 0.0064 |
| VASP | r2scan+rvv10 (spin) | 500 | Bi4O8 | 14.273 | 13 | −291.53977 |  | 0.0585 |
| VASP | r2scan+rvv10 | 600 | Bi4O8 | 14.048 | 10 | −291.56081 | −0.161 | 0.0172 |
| VASP | r2scan+rvv10 | 600 | Bi4O8 | 14.048 | 37 | −291.56283 | −0.107 | 0.0153 |
| VASP | r2scan+rvv10 (spin) | 500 | Li1F1 | 8.176 | 20 | −13.27824 |  | 0.0000 |
| VASP | r2scan+rvv10 | 600 | Li1F1 | 7.865 | 16 | −13.28396 | 0.098 | 0.0000 |
| VASP | r2scan+rvv10 | 600 | Li1F1 | 7.865 | 56 | −13.28395 | −0.220 | 0.0000 |
| VASP | r2scan+rvv10 (spin) | 500 | Cd1O1 | 13.003 | 16 | −28.12849 |  | 0.0000 |
| VASP | r2scan+rvv10 | 600 | Cd1O1 | 12.897 | 35 | −28.12960 | −0.056 | 0.0000 |
| VASP | r2scan+rvv10 (spin) | 500 | Cd1O1 | 12.897 | 29 | −28.13166 |  | 0.0000 |
| VASP | r2scan+rvv10 | 500 | Cd1O1 | 12.897 | 29 | −28.13166 |  | 0.0000 |
| VASP | r2scan+rvv10 | 600 | Cd1O1 | 12.897 | 145 | −28.12978 | −0.031 | 0.0000 |
| VASP | r2scan+rvv10 (spin) | 500 | Cd6Bi4O14 | 14.167 | 10 | −460.31737 |  | 0.0986 |
| VASP | r2scan+rvv10 | 600 | Cd6Bi4O14 | 14.033 | 7 | −460.33725 | 0.028 | 0.0208 |
| VASP | r2scan+rvv10 | 600 | Cd6Bi4O14 | 14.033 | 38 | −460.33667 | −0.043 | 0.0219 |
| VASP | r2scan+rvv10 (spin) | 500 | Cd8O2F12 | 13.851 | 7 | −253.73582 |  | 0.0205 |
| VASP | r2scan+rvv10 | 600 | Cd8O2F12 | 13.710 | 6 | −253.70065 | −0.002 | 0.0025 |
| VASP | r2scan+rvv10 | 600 | Cd8O2F12 | 13.710 | 15 | −253.70129 | −0.035 | 0.0024 |
| VASP | r2scan+rvv10 (spin) | 500 | Cd2Bi2O6 | 14.353 | 10 | −202.01445 |  | 0.0470 |
| VASP | r2scan+rvv10 | 600 | Cd2Bi2O6 | 14.344 | 6 | −202.01459 | 0.017 | 0.0108 |
| VASP | r2scan+rvv10 | 600 | Cd2Bi2O6 | 14.344 | 30 | −202.01572 | 0.010 | 0.0098 |
